# A search for the full decomposition for S420: KV12Ag2Au9O36

Its self-consistent runs, the preliminary ones and those for corrections included. Energies and band edges depend on the cutoff and k-points, and different programs and functionals share no zero
| Program | Functional | Cutoff (eV) | Cell | Å³/atom | k-points | Energy (eV) | Pressure (GPa) | Largest force (eV/Å) |
| --- | --- | --- | --- | --- | --- | --- | --- | --- |
| VASP | r2scan+rvv10 (spin) | 500 | Au4O6 | 13.332 | 12 | −233.86840 |  | 0.1084 |
| VASP | r2scan+rvv10 | 600 | Au4O6 | 12.980 | 10 | −233.91433 | 0.122 | 0.0067 |
| VASP | r2scan+rvv10 | 600 | Au4O6 | 12.980 | 44 | −233.91461 | 0.139 | 0.0080 |
| VASP | r2scan+rvv10 (spin) | 500 | V4O10 | 18.057 | 10 | −154.86700 |  | 1.0012 |
| VASP | r2scan+rvv10 | 600 | V4O10 | 12.317 | 6 | −155.90969 | −0.141 | 0.0264 |
| VASP | r2scan+rvv10 | 600 | V4O10 | 12.322 | 8 | −155.91109 | 0.005 | 0.0062 |
| VASP | r2scan+rvv10 | 600 | V4O10 | 12.322 | 33 | −155.91140 | −0.001 | 0.0115 |
| VASP | r2scan+rvv10 (spin) | 500 | V6Ag2O16 | 12.396 | 8 | −278.84532 |  | 0.8063 |
| VASP | r2scan+rvv10 | 600 | V6Ag2O16 | 12.107 | 8 | −279.06996 | 0.001 | 0.0063 |
| VASP | r2scan+rvv10 | 600 | V6Ag2O16 | 12.107 | 36 | −279.07089 | −0.020 | 0.0052 |
| VASP | r2scan+rvv10 (spin) | 500 | V6Ag2O16 | 12.107 | 18 | −278.92003 |  | 0.0214 |
| VASP | r2scan+rvv10 | 500 | V6Ag2O16 | 12.107 | 18 | −278.92004 |  | 0.0209 |
| VASP | r2scan+rvv10 | 600 | V6Ag2O16 | 12.107 | 28 | −279.07045 | −0.020 | 0.0057 |
| VASP | r2scan+rvv10 (spin) | 500 | K2V6O16 | 13.277 | 9 | −264.77650 |  | 0.9135 |
| VASP | r2scan+rvv10 | 600 | K2V6O16 | 12.805 | 6 | −264.98986 | −0.009 | 0.0389 |
| VASP | r2scan+rvv10 | 600 | K2V6O16 | 12.805 | 26 | −264.98995 | −0.016 | 0.0389 |
| VASP | r2scan+rvv10 (spin) | 500 | Ag3Au1 | 17.578 | 10 | −105.77541 |  | 0.0000 |
| VASP | r2scan+rvv10 | 600 | Ag3Au1 | 17.042 | 10 | −105.95001 | −0.041 | 0.0000 |
| VASP | r2scan+rvv10 (spin) | 500 | Ag3Au1 | 17.042 | 28 | −105.88995 |  | 0.0000 |
| VASP | r2scan+rvv10 | 500 | Ag3Au1 | 17.042 | 28 | −105.88995 |  | 0.0000 |
| VASP | r2scan+rvv10 | 600 | Ag3Au1 | 17.042 | 70 | −105.95686 | −0.148 | 0.0000 |
| VASP | r2scan+rvv10 (spin) | 500 | K4Au8 | 22.870 | 8 | −431.97183 |  | 0.1014 |
| VASP | r2scan+rvv10 | 600 | K4Au8 | 22.279 | 8 | −432.07857 | −0.012 | 0.0044 |
| VASP | r2scan+rvv10 (spin) | 500 | K4Au8 | 22.279 | 21 | −431.80999 |  | 0.0047 |
| VASP | r2scan+rvv10 | 500 | K4Au8 | 22.279 | 21 | −431.80998 |  | 0.0081 |
| VASP | r2scan+rvv10 | 600 | K4Au8 | 22.279 | 24 | −431.78885 | 0.203 | 0.0085 |
| VASP | r2scan+rvv10 | 600 | K4Au8 | 22.290 | 24 | −431.80140 | 0.031 | 0.0097 |
| VASP | r2scan+rvv10 (spin) | 500 | V2Au4 | 16.917 | 18 | −229.83620 |  | 0.4022 |
| VASP | r2scan+rvv10 (spin) | 600 | V2Au4 | 16.483 | 24 | −230.07250 | 0.096 | 0.0092 |
| VASP | r2scan+rvv10 | 500 | V2Au4 | 16.483 | 60 | −228.70874 |  | 0.2092 |
| VASP | r2scan+rvv10 (spin) | 500 | V2Au4 | 16.483 | 60 | −229.99499 |  | 0.0091 |
| VASP | r2scan+rvv10 (spin) | 500 | V2Au4 | 16.483 | 60 | −230.07785 |  | 0.1739 |
| VASP | r2scan+rvv10 (spin) | 500 | V4Au8 | 16.483 | 36 | −460.26167 |  | 0.1216 |
| VASP | r2scan+rvv10 (spin) | 500 | V4Au8 | 16.483 | 36 | −460.16029 |  | 0.1745 |
| VASP | r2scan+rvv10 (spin) | 500 | V4Au8 | 16.483 | 47 | −460.36077 |  | 0.0905 |
| VASP | r2scan+rvv10 (spin) | 500 | V2Au4 | 16.483 | 62 | −229.99716 |  | 0.0172 |
| VASP | r2scan+rvv10 (spin) | 500 | V4Au8 | 16.483 | 76 | −460.44496 |  | 0.1355 |
| VASP | r2scan+rvv10 (spin) | 600 | V4Au8 | 16.486 | 23 | −460.60103 | −0.049 | 0.0321 |
| VASP | r2scan+rvv10 (spin) | 600 | V4Au8 | 16.486 | 122 | −460.60839 | −0.097 | 0.0378 |
| VASP | r2scan+rvv10 (spin) | 500 | V6Au2 | 14.289 | 8 | −194.28178 |  | 0.0000 |
| VASP | r2scan+rvv10 (spin) | 600 | V6Au2 | 14.123 | 10 | −194.41495 | 0.217 | 0.0000 |
| VASP | r2scan+rvv10 | 500 | V6Au2 | 14.123 | 19 | −194.16401 |  | 0.0000 |
| VASP | r2scan+rvv10 (spin) | 500 | V6Au2 | 14.123 | 19 | −194.31541 |  | 0.0000 |
| VASP | r2scan+rvv10 (spin) | 500 | V6Au2 | 14.123 | 35 | −194.50560 |  | 0.0505 |
| VASP | r2scan+rvv10 (spin) | 500 | V6Au2 | 14.123 | 39 | −194.24953 |  | 0.1006 |
| VASP | r2scan+rvv10 (spin) | 500 | V12Au4 | 14.123 | 24 | −388.45838 |  | 0.0823 |
| VASP | r2scan+rvv10 (spin) | 600 | V6Au2 | 14.413 | 19 | −194.61796 | −0.021 | 0.0020 |
| VASP | r2scan+rvv10 (spin) | 600 | V6Au2 | 14.413 | 58 | −194.62677 | 0.017 | 0.0063 |
